# Self-consistent phonons for F1-1: LuTiFeIrPt

Its self-consistent runs, the preliminary ones and those for corrections included. Energies and band edges depend on the cutoff and k-points, and different programs and functionals share no zero
| Program | Functional | Cutoff (eV) | Cell | Å³/atom | k-points | Energy (eV) | Pressure (GPa) | Largest force (eV/Å) |
| --- | --- | --- | --- | --- | --- | --- | --- | --- |
| Our DFT code | r2scan+rvv10 (spin) | 500 | Lu2Ti2Fe2Ir2Pt2 | 16.299 | 16 | −92426.44940 | 0.573 | 0.3549 |
| Our DFT code | r2scan+rvv10 (spin) | 500 | Lu2Ti2Fe2Ir2Pt2 | 16.238 | 67 | −92426.57474 | −0.003 | 0.0024 |
| Our DFT code | r2scan+rvv10 (spin) | 500 | Lu2Ti2Fe2Ir2Pt2 | 16.238 | 128 | −92426.57751 | −0.002 | 0.0074 |
| Our DFT code | r2scan+rvv10 (spin) | 500 | Lu2Ti2Fe2Ir2Pt2 | 16.238 | 96 | −92426.57892 | 0.019 | 0.0096 |
| Our DFT code | r2scan+rvv10 (spin) | 500 | Lu16Ti16Fe16Ir16Pt16 | 16.395 | 12 | −739408.95499 | −0.238 | 2.0593 |
| Our DFT code | r2scan+rvv10 (spin) | 500 | Lu16Ti16Fe16Ir16Pt16 | 16.395 | 12 | −739409.25085 | −0.133 | 1.8378 |
| Our DFT code | r2scan+rvv10 (spin) | 500 | Lu16Ti16Fe16Ir16Pt16 | 16.395 | 12 | −739409.15212 | −0.046 | 2.2313 |
| Our DFT code | r2scan+rvv10 (spin) | 500 | Lu16Ti16Fe16Ir16Pt16 | 16.395 | 12 | −739409.03869 | 0.022 | 2.2043 |
| Our DFT code | r2scan+rvv10 (spin) | 500 | Lu16Ti16Fe16Ir16Pt16 | 16.395 | 12 | −739409.24776 | −0.296 | 1.8074 |
| Our DFT code | r2scan+rvv10 (spin) | 500 | Lu16Ti16Fe16Ir16Pt16 | 16.395 | 12 | −739409.68131 | −0.323 | 1.6380 |
| Our DFT code | r2scan+rvv10 (spin) | 500 | Lu16Ti16Fe16Ir16Pt16 | 16.395 | 12 | −739409.08612 | −0.171 | 2.5702 |
| Our DFT code | r2scan+rvv10 (spin) | 500 | Lu16Ti16Fe16Ir16Pt16 | 16.395 | 12 | −739408.91212 | −0.474 | 1.7137 |
| Our DFT code | r2scan+rvv10 (spin) | 500 | Lu16Ti16Fe16Ir16Pt16 | 16.395 | 12 | −739408.97681 | −0.116 | 1.6966 |
| Our DFT code | r2scan+rvv10 (spin) | 500 | Lu16Ti16Fe16Ir16Pt16 | 16.395 | 12 | −739408.95085 | 0.116 | 1.8338 |
